# A shear to the peak of the stress for S2: BeXe5Cl12

Its self-consistent runs, the preliminary ones and those for corrections included. Energies and band edges depend on the cutoff and k-points, and different programs and functionals share no zero. A gap that is reported also takes in k-points off these meshes
| Program | Functional | Cutoff (eV) | Cell | Å³/atom | k-points | Energy (eV) | Band edges on its mesh (eV) | Pressure (GPa) | Largest force (eV/Å) |
| --- | --- | --- | --- | --- | --- | --- | --- | --- | --- |
| Our DFT code | r2scan+rvv10 | 500 | Be2Xe10Cl24 | 35.323 | 5 | −80302.63560 | 0.0162 2.8942 | 0.000 | 0.0005 |
| Our DFT code | r2scan+rvv10 | 500 | Be2Xe10Cl24 | 35.323 | 18 | −80302.63555 | 0.0162 2.8931 | 0.000 | 0.0005 |
| Our DFT code | r2scan+rvv10 | 500 | Be2Xe10Cl24 | 35.323 | 10 | −80302.63323 | 0.0136 2.8932 | 0.002 | 0.0005 |
| Our DFT code | r2scan+rvv10 | 500 | Be2Xe10Cl24 | 35.676 | 10 | −80302.62797 | −0.0691 2.8156 | −0.078 | 0.0005 |
| Our DFT code | r2scan+rvv10 | 500 | Be2Xe10Cl24 | 35.676 | 10 | −80302.63019 | −0.0678 2.8147 | −0.053 | 0.0004 |
| Our DFT code | r2scan+rvv10 | 500 | Be2Xe10Cl24 | 35.676 | 10 | −80302.63050 | −0.0656 2.8166 | −0.058 | 0.0003 |
| Our DFT code | r2scan+rvv10 | 500 | Be2Xe10Cl24 | 35.323 | 10 | −80302.63311 | 0.0193 2.8923 | 0.003 | 0.0013 |
| Our DFT code | r2scan+rvv10 | 500 | Be2Xe10Cl24 | 35.323 | 10 | −80302.63184 | 0.0110 2.8977 | 0.006 | 0.0011 |
| Our DFT code | r2scan+rvv10 | 500 | Be2Xe10Cl24 | 35.321 | 10 | −80302.63360 | 0.0172 2.8942 | −0.000 | 0.0010 |
| Our DFT code | r2scan+rvv10 | 500 | Be2Xe10Cl24 | 35.313 | 10 | −80302.60321 | 0.0230 2.8549 | 0.010 | 0.0009 |
| Our DFT code | r2scan+rvv10 | 500 | Be2Xe10Cl24 | 35.398 | 10 | −80302.60336 | 0.0047 2.8391 | −0.001 | 0.0009 |
| Our DFT code | r2scan+rvv10 | 500 | Be2Xe10Cl24 | 35.498 | 10 | −80302.51467 | −0.0047 2.7874 | 0.019 | 0.0003 |
| Our DFT code | r2scan+rvv10 | 500 | Be2Xe10Cl24 | 35.639 | 10 | −80302.51821 | −0.0360 2.7624 | −0.005 | 0.0003 |
| Our DFT code | r2scan+rvv10 | 500 | Be2Xe10Cl24 | 35.604 | 10 | −80302.51858 | −0.0300 2.7692 | −0.001 | 0.0002 |
| Our DFT code | r2scan+rvv10 | 500 | Be2Xe10Cl24 | 35.794 | 10 | −80302.40263 | −0.0994 2.7583 | 0.038 | 0.0013 |
| Our DFT code | r2scan+rvv10 | 500 | Be2Xe10Cl24 | 36.045 | 10 | −80302.40855 | −0.1518 2.7008 | −0.002 | 0.0004 |
| Our DFT code | r2scan+rvv10 | 500 | Be2Xe10Cl24 | 36.328 | 10 | −80302.42132 | −0.1823 2.6295 | −0.037 | 0.0010 |
| Our DFT code | r2scan+rvv10 | 500 | Be2Xe10Cl24 | 36.557 | 10 | −80302.43266 | −0.1198 2.6052 | −0.058 | 0.0001 |
| Our DFT code | r2scan+rvv10 | 500 | Be2Xe10Cl24 | 36.599 | 10 | −80302.47374 | −0.1190 2.7091 | −0.098 | 0.0002 |
| Our DFT code | r2scan+rvv10 | 500 | Be2Xe10Cl24 | 36.629 | 10 | −80302.50277 | −0.1674 2.6784 | −0.121 | 0.0004 |
| Our DFT code | r2scan+rvv10 | 500 | Be2Xe10Cl24 | 36.429 | 10 | −80302.53513 | −0.1996 2.7004 | −0.113 | 0.0002 |
| Our DFT code | r2scan+rvv10 | 500 | Be2Xe10Cl24 | 35.831 | 10 | −80302.58680 | −0.0677 2.8488 | −0.063 | 0.0002 |
| Our DFT code | r2scan+rvv10 | 500 | Be2Xe10Cl24 | 35.350 | 10 | −80302.60088 | 0.0408 2.9665 | −0.009 | 0.0003 |
| Our DFT code | r2scan+rvv10 | 500 | Be2Xe10Cl24 | 35.340 | 10 | −80302.60300 | 0.0353 2.9638 | −0.008 | 0.0002 |
| Our DFT code | r2scan+rvv10 | 500 | Be2Xe10Cl24 | 35.286 | 10 | −80302.60409 | 0.0406 2.9733 | 0.001 | 0.0011 |
| Our DFT code | r2scan+rvv10 | 500 | Be2Xe10Cl24 | 35.272 | 10 | −80302.60430 | 0.0390 2.9756 | 0.003 | 0.0007 |
| Our DFT code | r2scan+rvv10 | 500 | Be2Xe10Cl24 | 35.503 | 10 | −80302.56411 | −0.0127 2.8006 | −0.004 | 0.0003 |
| Our DFT code | r2scan+rvv10 | 500 | Be2Xe10Cl24 | 35.479 | 10 | −80302.56436 | −0.0079 2.8050 | −0.000 | 0.0017 |
| Our DFT code | r2scan+rvv10 | 500 | Be2Xe10Cl24 | 35.701 | 10 | −80302.46535 | −0.0387 2.7296 | 0.014 | 0.0003 |
| Our DFT code | r2scan+rvv10 | 500 | Be2Xe10Cl24 | 35.792 | 10 | −80302.46645 | −0.0574 2.7103 | −0.001 | 0.0003 |
| Our DFT code | r2scan+rvv10 | 500 | Be2Xe10Cl24 | 35.786 | 10 | −80302.46657 | −0.0575 2.7103 | 0.000 | 0.0005 |
| Our DFT code | r2scan+rvv10 | 500 | Be2Xe10Cl24 | 35.695 | 10 | −80302.49332 | −0.0429 2.7391 | −0.001 | 0.0009 |
| Our DFT code | r2scan+rvv10 | 500 | Be2Xe10Cl24 | 35.877 | 10 | −80302.43845 | −0.0738 2.6839 | 0.005 | 0.0002 |
| Our DFT code | r2scan+rvv10 | 500 | Be2Xe10Cl24 | 35.903 | 10 | −80302.43893 | −0.0776 2.6786 | 0.000 | 0.0002 |
| Our DFT code | r2scan+rvv10 | 500 | Be2Xe10Cl24 | 35.905 | 10 | −80302.43890 | −0.0788 2.6781 | 0.000 | 0.0009 |
